# A search for the voltage window for F1-1: AlCrGaAgBr8O

Its self-consistent runs, the preliminary ones and those for corrections included. Energies and band edges depend on the cutoff and k-points, and different programs and functionals share no zero
| Program | Functional | Cutoff (eV) | Cell | Å³/atom | k-points | Energy (eV) | Pressure (GPa) | Largest force (eV/Å) |
| --- | --- | --- | --- | --- | --- | --- | --- | --- |
| VASP | r2scan+rvv10 (spin) | 500 | Al2Br6 | 28.460 | 10 | −101.70177 |  | 0.0433 |
| VASP | r2scan+rvv10 | 600 | Al2Br6 | 26.944 | 7 | −101.73501 | −0.002 | 0.0038 |
| VASP | r2scan+rvv10 | 600 | Al2Br6 | 26.944 | 33 | −101.73824 | 0.012 | 0.0031 |
| VASP | r2scan+rvv10 (spin) | 500 | Al4O6 | 8.514 | 13 | −95.09788 |  | 0.0294 |
| VASP | r2scan+rvv10 | 600 | Al4O6 | 8.441 | 10 | −95.10422 | 0.030 | 0.0027 |
| VASP | r2scan+rvv10 | 600 | Al4O6 | 8.441 | 32 | −95.10554 | 0.064 | 0.0028 |
| VASP | r2scan+rvv10 (spin) | 500 | Cr2Br6 | 28.369 | 5 | −119.93638 |  | 0.0331 |
| VASP | r2scan+rvv10 (spin) | 600 | Cr2Br6 | 26.500 | 4 | −120.01671 | −0.007 | 0.0011 |
| VASP | r2scan+rvv10 | 500 | Cr2Br6 | 26.500 | 5 | −114.64652 |  | 0.4905 |
| VASP | r2scan+rvv10 (spin) | 500 | Cr2Br6 | 26.500 | 5 | −119.98254 |  | 0.0041 |
| VASP | r2scan+rvv10 (spin) | 500 | Cr2Br6 | 26.500 | 5 | −119.95065 |  | 0.0166 |
| VASP | r2scan+rvv10 (spin) | 500 | Cr4Br12 | 26.500 | 4 | −239.95921 |  | 0.0073 |
| VASP | r2scan+rvv10 (spin) | 500 | Cr2Br6 | 26.500 | 8 | −119.98251 |  | 0.0044 |
| VASP | r2scan+rvv10 (spin) | 500 | Cr4Br12 | 26.500 | 4 | −239.89876 |  | 0.0161 |
| VASP | r2scan+rvv10 (spin) | 600 | Cr2Br6 | 26.500 | 19 | −120.01570 | 0.071 | 0.0031 |
| VASP | r2scan+rvv10 (spin) | 500 | Ga2Ag2Br8 | 34.100 | 6 | −173.09906 |  | 0.0090 |
| VASP | r2scan+rvv10 | 600 | Ga2Ag2Br8 | 32.304 | 4 | −173.15267 | −0.009 | 0.0014 |
| VASP | r2scan+rvv10 | 600 | Ga2Ag2Br8 | 32.304 | 12 | −173.19628 | −0.064 | 0.0127 |
| VASP | r2scan+rvv10 (spin) | 500 | Al4Br12 | 35.867 | 6 | −202.96089 |  | 0.0739 |
| VASP | r2scan+rvv10 | 600 | Al4Br12 | 32.164 | 5 | −203.10776 | 0.010 | 0.0068 |
| VASP | r2scan+rvv10 | 600 | Al4Br12 | 32.164 | 18 | −203.11099 | 0.019 | 0.0074 |
| VASP | r2scan+rvv10 (spin) | 500 | Li4Ga4Br16 | 30.351 | 5 | −298.41277 |  | 0.0699 |
| VASP | r2scan+rvv10 | 600 | Li4Ga4Br16 | 28.007 | 4 | −298.61710 | −0.015 | 0.0202 |
| VASP | r2scan+rvv10 | 600 | Li4Ga4Br16 | 28.007 | 14 | −298.62442 | 0.009 | 0.0207 |
| VASP | r2scan+rvv10 (spin) | 500 | Ag2Br2 | 24.278 | 22 | −65.35922 |  | 0.0236 |
| VASP | r2scan+rvv10 | 600 | Ag2Br2 | 23.610 | 14 | −65.40734 | 0.035 | 0.0174 |
| VASP | r2scan+rvv10 | 600 | Ag2Br2 | 23.610 | 67 | −65.41058 | 0.064 | 0.0176 |
| VASP | r2scan+rvv10 (spin) | 500 | Cr2Br6 | 31.342 | 5 | −119.78610 |  | 0.0491 |
| VASP | r2scan+rvv10 (spin) | 600 | Cr2Br6 | 26.516 | 4 | −120.01693 | −0.064 | 0.0119 |
| VASP | r2scan+rvv10 (spin) | 600 | Cr2Br6 | 26.514 | 4 | −120.01679 | 0.004 | 0.0026 |
| VASP | r2scan+rvv10 | 500 | Cr2Br6 | 26.514 | 5 | −114.64656 |  | 0.4921 |
| VASP | r2scan+rvv10 (spin) | 500 | Cr2Br6 | 26.514 | 5 | −119.98250 |  | 0.0037 |
| VASP | r2scan+rvv10 (spin) | 500 | Cr2Br6 | 26.514 | 5 | −119.95059 |  | 0.0203 |
| VASP | r2scan+rvv10 (spin) | 500 | Cr4Br12 | 26.514 | 4 | −239.95922 |  | 0.0054 |
| VASP | r2scan+rvv10 (spin) | 500 | Cr2Br6 | 26.514 | 8 | −119.98243 |  | 0.0060 |
| VASP | r2scan+rvv10 (spin) | 500 | Cr4Br12 | 26.514 | 4 | −239.89871 |  | 0.0188 |
| VASP | r2scan+rvv10 (spin) | 600 | Cr2Br6 | 26.514 | 19 | −120.01572 | 0.070 | 0.0009 |
| VASP | r2scan+rvv10 (spin) | 500 | Cr2Br6 | 31.342 | 14 | −119.78608 |  | 0.0490 |
| VASP | r2scan+rvv10 (spin) | 500 | Cr2Br6 | 31.342 | 14 | −119.75584 |  | 0.0468 |
| VASP | r2scan+rvv10 (spin) | 500 | Cr4Br12 | 31.342 | 8 | −239.57105 |  | 0.0500 |
| VASP | r2scan+rvv10 (spin) | 500 | Li4Al4Br16 | 30.062 | 5 | −286.59195 |  | 0.0345 |
| VASP | r2scan+rvv10 | 600 | Li4Al4Br16 | 28.004 | 4 | −286.73912 | −0.002 | 0.0147 |
| VASP | r2scan+rvv10 | 600 | Li4Al4Br16 | 28.004 | 14 | −286.74334 | 0.012 | 0.0147 |
| VASP | r2scan+rvv10 (spin) | 500 | Cr1Ga2Br8 | 35.646 | 8 | −153.11468 |  | 0.0481 |
| VASP | r2scan+rvv10 (spin) | 600 | Cr1Ga2Br8 | 32.161 | 5 | −153.24547 | −0.014 | 0.0062 |
| VASP | r2scan+rvv10 (spin) | 600 | Cr1Ga2Br8 | 32.003 | 6 | −153.25832 | 0.002 | 0.0053 |
| VASP | r2scan+rvv10 (spin) | 500 | Cr2Ga4Br16 | 32.003 | 6 | −306.47019 |  | 0.0126 |
| VASP | r2scan+rvv10 (spin) | 500 | Cr1Ga2Br8 | 32.003 | 9 | −153.23313 |  | 0.0274 |
| VASP | r2scan+rvv10 (spin) | 500 | Cr1Ga2Br8 | 32.003 | 8 | −153.23220 |  | 0.0269 |
| VASP | r2scan+rvv10 (spin) | 600 | Cr1Ga2Br8 | 32.003 | 23 | −153.26020 | 0.025 | 0.0054 |
| VASP | r2scan+rvv10 (spin) | 500 | Cr1Ga2Br8 | 35.646 | 14 | −153.11556 |  | 0.0487 |
| VASP | r2scan+rvv10 (spin) | 500 | Cr2Ga4Br16 | 35.646 | 9 | −306.23538 |  | 0.0614 |
| VASP | r2scan+rvv10 (spin) | 500 | Cr1Ga2Br8 | 35.646 | 18 | −153.11535 |  | 0.0488 |
| VASP | r2scan+rvv10 (spin) | 500 | Ag1Br1 | 24.320 | 10 | −32.67743 |  | 0.0000 |
| VASP | r2scan+rvv10 | 600 | Ag1Br1 | 23.739 | 8 | −32.68647 | 0.016 | 0.0000 |
| VASP | r2scan+rvv10 | 600 | Ag1Br1 | 23.739 | 22 | −32.70513 | −0.200 | 0.0000 |
| VASP | r2scan+rvv10 (spin) | 500 | Cr6Br18 | 28.510 | 3 | −359.78870 |  | 0.0542 |
| VASP | r2scan+rvv10 (spin) | 600 | Cr6Br18 | 26.719 | 3 | −360.03163 | −0.062 | 0.0144 |
| VASP | r2scan+rvv10 | 500 | Cr6Br18 | 26.719 | 3 | −343.94916 |  | 0.4731 |
| VASP | r2scan+rvv10 (spin) | 500 | Cr6Br18 | 26.719 | 3 | −359.93232 |  | 0.0174 |
| VASP | r2scan+rvv10 (spin) | 500 | Cr6Br18 | 26.719 | 3 | −359.84215 |  | 0.0112 |
| VASP | r2scan+rvv10 (spin) | 500 | Cr6Br18 | 26.719 | 4 | −359.93177 |  | 0.0169 |
| VASP | r2scan+rvv10 (spin) | 600 | Cr6Br18 | 26.719 | 9 | −360.03388 | −0.032 | 0.0150 |
| VASP | r2scan+rvv10 (spin) | 500 | Cr1Al2Br8 | 35.156 | 8 | −147.17086 |  | 0.0877 |
| VASP | r2scan+rvv10 (spin) | 600 | Cr1Al2Br8 | 31.992 | 5 | −147.28199 | 0.017 | 0.0117 |
| VASP | r2scan+rvv10 (spin) | 600 | Cr1Al2Br8 | 31.147 | 6 | −147.31921 | −0.002 | 0.0254 |
| VASP | r2scan+rvv10 (spin) | 600 | Cr1Al2Br8 | 31.140 | 6 | −147.30864 | 0.001 | 0.0023 |
| VASP | r2scan+rvv10 (spin) | 500 | Cr2Al4Br16 | 31.140 | 7 | −294.60928 |  | 0.0057 |
| VASP | r2scan+rvv10 (spin) | 500 | Cr1Al2Br8 | 31.140 | 11 | −147.30510 |  | 0.0052 |
| VASP | r2scan+rvv10 (spin) | 500 | Cr1Al2Br8 | 31.140 | 8 | −147.30430 |  | 0.0048 |
| VASP | r2scan+rvv10 (spin) | 600 | Cr1Al2Br8 | 31.140 | 23 | −147.32321 | 0.003 | 0.0078 |
| VASP | r2scan+rvv10 (spin) | 500 | Cr1Al2Br8 | 35.156 | 14 | −147.17124 |  | 0.0877 |
| VASP | r2scan+rvv10 (spin) | 500 | Cr2Al4Br16 | 35.156 | 9 | −294.34294 |  | 0.0900 |
| VASP | r2scan+rvv10 (spin) | 500 | Cr1Al2Br8 | 35.156 | 18 | −147.17117 |  | 0.0877 |
